# Self-consistent phonons for F1-1: Sr3Y13Al4

Its self-consistent runs, the preliminary ones and those for corrections included. Energies and band edges depend on the cutoff and k-points, and different programs and functionals share no zero
| Program | Functional | Cutoff (eV) | Cell | Å³/atom | k-points | Energy (eV) | Pressure (GPa) | Largest force (eV/Å) |
| --- | --- | --- | --- | --- | --- | --- | --- | --- |
| Our DFT code | r2scan+rvv10 | 500 | Sr3Y13Al4 | 31.750 | 9 | −62981.05072 | −0.053 | 0.0753 |
| Our DFT code | r2scan+rvv10 | 500 | Sr3Y13Al4 | 31.695 | 22 | −62981.10176 | −0.004 | 0.0091 |
| Our DFT code | r2scan+rvv10 | 500 | Sr3Y13Al4 | 31.695 | 48 | −62981.10869 | −0.009 | 0.0207 |
| Our DFT code | r2scan+rvv10 | 500 | Sr3Y13Al4 | 31.695 | 24 | −62981.10865 | 0.002 | 0.0227 |
| Our DFT code | r2scan+rvv10 | 500 | Sr9Y39Al12 | 33.217 | 8 | −188934.81518 | −0.498 | 2.0853 |
| Our DFT code | r2scan+rvv10 | 500 | Sr9Y39Al12 | 33.217 | 8 | −188935.10825 | −0.695 | 2.0068 |
| Our DFT code | r2scan+rvv10 | 500 | Sr9Y39Al12 | 33.217 | 8 | −188936.53279 | −0.797 | 1.6540 |
| Our DFT code | r2scan+rvv10 | 500 | Sr9Y39Al12 | 33.217 | 8 | −188934.37380 | −1.185 | 2.2743 |
| Our DFT code | r2scan+rvv10 | 500 | Sr9Y39Al12 | 33.217 | 8 | −188935.45409 | −0.867 | 2.2015 |
| Our DFT code | r2scan+rvv10 | 500 | Sr9Y39Al12 | 33.217 | 8 | −188934.82447 | −0.786 | 2.1748 |
| Our DFT code | r2scan+rvv10 | 500 | Sr9Y39Al12 | 33.217 | 8 | −188935.91891 | −0.801 | 1.7288 |
| Our DFT code | r2scan+rvv10 | 500 | Sr9Y39Al12 | 33.217 | 8 | −188936.75474 | −0.619 | 1.7730 |
| Our DFT code | r2scan+rvv10 | 500 | Sr9Y39Al12 | 33.217 | 8 | −188936.00868 | −0.841 | 1.8017 |
| Our DFT code | r2scan+rvv10 | 500 | Sr9Y39Al12 | 33.217 | 8 | −188933.70136 | −0.665 | 2.7043 |
| Our DFT code | r2scan+rvv10 | 500 | Sr9Y39Al12 | 33.217 | 8 | −188934.45466 | −0.526 | 3.1456 |
| Our DFT code | r2scan+rvv10 | 500 | Sr9Y39Al12 | 33.217 | 8 | −188935.33498 | −0.794 | 2.0658 |
| Our DFT code | r2scan+rvv10 | 500 | Sr9Y39Al12 | 33.217 | 8 | −188935.34381 | −0.481 | 2.5238 |
| Our DFT code | r2scan+rvv10 | 500 | Sr9Y39Al12 | 33.217 | 8 | −188934.55639 | −0.758 | 2.6193 |
